# A search for the first reaction for F1-1: Na3Hg2HN6O19

Its self-consistent runs, the preliminary ones and those for corrections included. Energies and band edges depend on the cutoff and k-points, and different programs and functionals share no zero
| Program | Functional | Cutoff (eV) | Cell | Å³/atom | k-points | Energy (eV) | Pressure (GPa) | Largest force (eV/Å) |
| --- | --- | --- | --- | --- | --- | --- | --- | --- |
| VASP | r2scan+rvv10 (spin) | 500 | Hg8N16O48 | 12.807 | 5 | −836.30479 |  | 0.3047 |
| VASP | r2scan+rvv10 | 600 | Hg8N16O48 | 12.171 | 3 | −836.84717 | −0.007 | 0.0285 |
| VASP | r2scan+rvv10 | 600 | Hg8N16O48 | 12.171 | 12 | −836.84722 | −0.130 | 0.0300 |
| VASP | r2scan+rvv10 (spin) | 500 | Na2N2O6 | 12.126 | 10 | −69.59140 |  | 0.1791 |
| VASP | r2scan+rvv10 | 600 | Na2N2O6 | 11.753 | 5 | −69.64188 | 0.066 | 0.0076 |
| VASP | r2scan+rvv10 | 600 | Na2N2O6 | 11.753 | 28 | −69.64215 | −0.051 | 0.0074 |
| VASP | r2scan+rvv10 (spin) | 500 | Hg4H4N4O16 | 12.460 | 8 | −351.86076 |  | 0.2317 |
| VASP | r2scan+rvv10 | 600 | Hg4H4N4O16 | 11.598 | 6 | −352.13452 | 0.015 | 0.0344 |
| VASP | r2scan+rvv10 | 600 | Hg4H4N4O16 | 11.598 | 26 | −352.13470 | −0.122 | 0.0335 |
| VASP | r2scan+rvv10 | 600 | O1H2 | 650.000 | 1 | −15.06426 | −0.002 | 0.0012 |
| VASP | r2scan+rvv10 | 600 | O1H2 | 650.000 | 1 | −15.06427 | −0.002 | 0.0012 |
| VASP | r2scan+rvv10 (spin) | 500 | H24O12 | 7.553 | 6 | −189.25167 |  | 0.1471 |
| VASP | r2scan+rvv10 | 600 | H24O12 | 7.623 | 6 | −189.36404 | 0.038 | 0.0119 |
| VASP | r2scan+rvv10 | 600 | H24O12 | 7.623 | 16 | −189.36406 | −0.232 | 0.0119 |
| VASP | r2scan+rvv10 (spin) | 500 | H24O12 | 7.799 | 6 | −189.14530 |  | 0.1302 |
| VASP | r2scan+rvv10 | 600 | H24O12 | 7.701 | 6 | −189.29031 | 0.011 | 0.0062 |
| VASP | r2scan+rvv10 | 600 | H24O12 | 7.701 | 18 | −189.29003 | −0.193 | 0.0065 |
| VASP | r2scan+rvv10 (spin) | 500 | H8O4 | 6.227 | 12 | −63.04217 |  | 0.1829 |
| VASP | r2scan+rvv10 | 600 | H8O4 | 6.065 | 12 | −63.09342 | 0.128 | 0.0228 |
| VASP | r2scan+rvv10 | 600 | H8O4 | 6.065 | 40 | −63.09322 | −0.156 | 0.0229 |
| VASP | r2scan+rvv10 (spin) | 500 | H28N4O24 | 9.148 | 6 | −318.87641 |  | 0.1783 |
| VASP | r2scan+rvv10 | 600 | H28N4O24 | 7.899 | 5 | −319.40267 | 0.031 | 0.0159 |
| VASP | r2scan+rvv10 | 600 | H28N4O24 | 7.943 | 5 | −319.40342 | −0.035 | 0.0078 |
| VASP | r2scan+rvv10 | 600 | H28N4O24 | 7.943 | 18 | −319.40444 | −0.252 | 0.0082 |
| VASP | r2scan+rvv10 (spin) | 500 | Hg2H16N4O20 | 10.207 | 6 | −335.29961 |  | 0.2423 |
| VASP | r2scan+rvv10 | 600 | Hg2H16N4O20 | 9.200 | 4 | −335.73539 | 0.005 | 0.0311 |
| VASP | r2scan+rvv10 | 600 | Hg2H16N4O20 | 9.200 | 20 | −335.73563 | −0.174 | 0.0307 |
| VASP | r2scan+rvv10 (spin) | 500 | Hg2H8N4O16 | 11.240 | 8 | −272.04233 |  | 0.2306 |
| VASP | r2scan+rvv10 | 600 | Hg2H8N4O16 | 10.813 | 6 | −272.35707 | 0.046 | 0.0290 |
| VASP | r2scan+rvv10 | 600 | Hg2H8N4O16 | 10.856 | 6 | −272.35726 | −0.086 | 0.0240 |
| VASP | r2scan+rvv10 | 600 | Hg2H8N4O16 | 10.856 | 24 | −272.35755 | −0.226 | 0.0231 |
| VASP | r2scan+rvv10 (spin) | 500 | H12N4O16 | 9.776 | 8 | −192.44286 |  | 0.2572 |
| VASP | r2scan+rvv10 | 600 | H12N4O16 | 8.630 | 6 | −192.78768 | 0.089 | 0.0204 |
| VASP | r2scan+rvv10 | 600 | H12N4O16 | 8.630 | 20 | −192.78908 | −0.088 | 0.0211 |
